# Excerpts of the magnetic runs: Mn2NiHgO6 (part 2 of 3)

These runs are our DFT code's, and start from VASP's structure. Unless another functional is named they are based on r²SCAN, with a Hubbard U where the polymorph has one.

The nominal charges in Mn2NiHgO6 are Mn +4, Ni +2, Hg +2 and O -2.

U-ramping in r²SCAN+U, polymorph S4
share of U  E (eV)        gap (eV)
0           -92676.21826  1.206
0.1         -92673.61827  1.239
0.2         -92671.06981  1.266
0.4         -92666.12315  1.293
0.6         -92661.37776  1.279
0.8         -92656.84467  1.22
1           -92652.54367  1.127

The routes to the ground state at that U, polymorph S4. Each is named for its start, which the run is free to leave. The fillings tried have the nominal charge's count of electrons, or one within an electron of it. Where none of them beat the state that the search began with, an element's lowest filling is that state's
route                          E (eV)        gap (eV)  moments (μB)
lowest of all                  -92652.54368  1.125     O |m| 0.05 to 0.19 Mn +2.97,+2.92,+3.00,+3.00,+2.92,+2.97 Ni +1.72,+1.71,+1.71
each element's lowest filling  -92652.54367  1.126     O |m| 0.05 to 0.19 Mn +2.96,+2.92,+3.00,+3.00,+2.92,+2.96 Ni +1.72,+1.71,+1.71
Our code's search              -92652.54368  1.125     O |m| 0.05 to 0.19 Mn +2.97,+2.92,+3.00,+3.00,+2.92,+2.97 Ni +1.72,+1.71,+1.71
U-ramping                      -92652.54367  1.127     O |m| 0.05 to 0.19 Mn +2.96,+2.92,+3.00,+3.00,+2.92,+2.96 Ni +1.72,+1.71,+1.71

Unlike fillings after relaxation of the cell and atoms in r²SCAN+U+D4, polymorph S4. The spin orders are calculated on filling 1
state      atoms  volume (Å³ an atom)  space group  E (eV)        gap (eV)  moments (μB)
filling 1  30     11.886               P-1          -92655.84548  0.731     O |m| 0.08 to 0.30 Mn +3.18,+3.15,+3.22,+3.22,+3.15,+3.18 Ni +1.71,+1.71,+1.71
filling 2  30     11.86                P-1          -92653.00015  0.743     O |m| 0.06 to 0.30 Mn +3.19,+3.14,+3.20,+3.20,+3.14,+3.19 Ni -0.06,+0.02,+0.02
filling 3  30     11.701               P-1          -92649.79415  1.032     O |m| 0.03 to 0.20 Mn +1.10,+1.07,+3.18,+3.18,+1.07,+1.10 Ni +1.73,+1.71,+1.71

The same in HSE06+D4, polymorph S4
state      E (eV)        gap (eV)  moments (μB)
filling 1  -92561.11004  2.142     Mn +2.75,+2.71,+2.78,+2.78,+2.71,+2.75 Ni +1.69,+1.69,+1.69
filling 2  -92559.04833  1.836     O |m| 0.01 to 0.11 Mn +2.76,+2.70,+2.75,+2.75,+2.70,+2.76 Ni -0.03,+0.04,+0.04
filling 3  -92556.89399  2.366     O |m| 0.00 to 0.12 Mn +0.89,+0.87,+2.76,+2.76,+0.87,+0.89 Ni +1.70,+1.68,+1.68

The primitive cell to which the supercells and wavevectors below refer, and its spins, polymorph S4
a =   5.0837   0.0128  -0.0086  (Å; length 5.084)
b =   1.5619   8.2637   0.0800  (Å; length 8.410)
c =   0.7589   1.8904   8.5098  (Å; length 8.750)
element  fractional position   moment (μB)
Mn       0.8964 0.2496 0.7013  +3.18
Mn       0.4421 0.1271 0.5895  +3.15
Mn       0.2332 0.5457 0.0665  +3.22
Mn       0.7673 0.4547 0.9329  +3.22
Mn       0.5584 0.8733 0.4099  +3.15
Mn       0.1041 0.7509 0.2982  +3.18
Ni       0.5002 0.5002 0.4997  +1.71
Ni       0.3273 0.3557 0.8178  +1.72
Ni       0.6732 0.6448 0.1816  +1.72

Collinear spin orders in r²SCAN+U, polymorph S4: the lowest 14 of 50, each against parallel spins in its own supercell (rows of the matrix on the primitive cell)
supercell    spins               above parallel (meV a primitive cell)  gap (eV)
100/010/001  uuuuuuudd           -50.188                                0.81
100/010/001  uduuduudd           140.611                                0.93
100/011/002  dduduuduuuududdduu  146.485                                0.87
100/010/001  uuddudddu           203.030                                1.04
100/010/001  uduuduuuu           224.117                                0.83
200/010/001  uddududuuduuuuuudd  231.305                                0.88
100/010/001  uudduuuuu           235.050                                0.90
100/020/001  ddddduduuduuuuuudd  241.612                                0.93
100/010/001  uudduuduu           254.126                                0.97
100/010/001  uuuuuuddd           260.769                                0.74
200/010/001  uduuduudududduudud  277.396                                1.12
100/010/001  uuuuuudud           286.165                                0.65
101/011/002  duudduuududduudddu  289.954                                1.23
100/010/001  uududdudu           298.939                                1.12

The order that is called the lowest from here on, polymorph S4
uuuuuuudd in 100/010/001

Heisenberg fit, E = −Σ J s·s′ over pairs of unit spins within 7.0 Å, polymorph S4: 50 orders, rms energy 401.128 meV, rms miss of an order that is left out 29.507 meV
pair   distance (Å)  pairs a cell  J (meV)         error (meV)
Mn–Mn  2.89–3.02     9             21.846          0.837
Mn–Mn  5.03–5.20     21            1.422           0.558
Mn–Mn  5.29–5.29     2             -2.191          2.208
Mn–Mn  5.72–5.90     11            0.596           0.878
Mn–Mn  5.95–6.03     10            -0.103          0.891
Mn–Mn  6.23–6.23     1             not determined
Mn–Mn  6.47–6.65     14            0.351           0.587
Mn–Mn  6.68–6.68     2             not determined
Mn–Mn  6.92–6.92     1             not determined
Mn–Ni  2.86–3.04     14            -3.944          0.669
Mn–Ni  3.11–3.11     2             2.544           2.145
Mn–Ni  4.04–4.09     4             37.643          1.472
Mn–Ni  5.03–5.22     10            0.343           0.894
Mn–Ni  5.46–5.46     2             -0.934          1.845
Mn–Ni  5.83–6.00     18            1.596           0.550
Mn–Ni  6.42–6.62     12            -0.229          0.710
Mn–Ni  6.65–6.74     4             not determined
Mn–Ni  6.92–6.92     2             not determined
Ni–Ni  2.89–2.89     2             -3.039          2.315
Ni–Ni  5.04–5.09     7             2.272           1.368
Ni–Ni  5.79–5.79     1             not determined
Ni–Ni  6.08–6.08     1             not determined
Ni–Ni  6.45–6.56     5             not determined

Our DFT code, HSE06, polymorph S4, the lowest order, run in supercell 100/010/001
Crystal: 30 atoms, lattice volume = 356.586 Å³
Magnetization: 16.0000 μB (164.0000 up, 148.0000 down)
Absolute magnetization: 26.5138 μB (∫|ρ↑−ρ↓|, with the PAW one-centre terms)
E sigma→0 (E₀):  -92555.244974 eV

Our DFT code, HSE06, polymorph S4, a rival (uuuuuuuuu in 100/010/001), run in supercell 100/010/001
Crystal: 30 atoms, lattice volume = 356.586 Å³
Magnetization: 24.0000 μB (168.0000 up, 144.0000 down)
Absolute magnetization: 26.5172 μB (∫|ρ↑−ρ↓|, with the PAW one-centre terms)
E sigma→0 (E₀):  -92555.153616 eV

That rival above the lowest order, polymorph S4. It is the closest among the orders that fit one supercell with the lowest, kept their moments before the hybrid and differ from it in the fitted pairs' alignments. The hybrid's difference is rounded to a hundredth of a meV
functional  meV a primitive cell
r²SCAN+U    50.188
HSE06       91.360

Classical Monte Carlo on the fitted couplings, without anisotropy, polymorph S4. Those that aren't determined keep the damped fit's own values. The order parameter m is the root of the spins' share in their strongest wavevector, and the other columns are the largest cell's. χ is from the net moment's mean square with nothing subtracted, so in a cell with a net moment it grows with the cell
T (K)  m, 432 spins  m, 1152 spins  m, 3240 spins  C (k_B a spin)  χ (μB/T a spin)  net moment / saturation  wavevector
79.7   0.816         0.815          0.810          1.03            30.5             0.680                    0 0 0
106    0.766         0.760          0.755          1.06            21.7             0.660                    0 0 0
140    0.699         0.700          0.690          1.00            14.5             0.622                    0 0 0
174    0.635         0.634          0.625          1.06            9.89             0.571                    0 0 0
230    0.498         0.484          0.466          1.41            4.22             0.430                    0 0 0
300    0.308         0.203          0.139          0.86            0.133            0.081                    0 0.167 0
378    0.261         0.171          0.107          0.38            0.0274           0.041                    0 0.167 0
502    0.248         0.159          0.099          0.23            0.0104           0.029                    0 0 0.167
620    0.243         0.156          0.097          0.13            0.00593          0.024                    0 0 0.167

Peaks in that Monte Carlo, polymorph S4
spins  peak of m's variance (K)  maximum of smoothed C (K)  its height (k_B a spin)
432    251.16                    266                        1.33
1152   261.18                    247                        1.43
3240   259.5                     247                        1.54
peak of m's variance for 8 sets of couplings drawn from the fit's errors, each cooled through half as many temperatures, 432 spins (K): 249.72, 195.71, 249.19, 240.75, 213.86, 232.53, 237.21, 238.77
their standard deviation (K): 18.54
m at the lowest temperature (2 K), from the smallest cell to the largest: 0.995, 0.995, 0.995
the largest cell's strongest wavevector at the 48 temperatures below the peak: 0 0 0 at 48
its highest m there: 0.995

The lowest order after its own relaxation in r²SCAN+U+D4, polymorph S4
state         atoms  volume (Å³ an atom)  space group  E (eV)        gap (eV)  moments (μB)
lowest order  30     11.887               P-1          -92655.90035  0.926     O |m| 0.14 to 0.29 Mn +3.19,+3.13,+3.22,+3.22,+3.13,+3.19 Ni +1.71,-1.72,-1.72



Our DFT code, the lowest of the runs with spin–orbit coupling, polymorph S4. Fully relativistic potentials give this energy a zero of its own.
  R²SCAN+U gives a shell that isn't half full too little orbital moment, in an f shell by several times, so its orbital and total
  moments here are unreliable
Magnetization: |M| = 15.9988 μB,  M = (+12.9178, -7.6776, -5.4905) μB
E sigma→0 (E₀):  -92566.667499 eV
--- Hubbard shell moments (per corrected site; Tr N in electrons; μ in μ_B) ---
  shell 0 (Mn): Tr N=4.8988  μ_S=(+2.9434, -1.7487, -1.2512)  μ_L=(-0.0107, +0.0049, +0.0045)  μ=(+2.9327, -1.7439, -1.2467)
  shell 1 (Mn): Tr N=4.8938  μ_S=(+2.9122, -1.7309, -1.2388)  μ_L=(-0.0111, +0.0097, +0.0043)  μ=(+2.9011, -1.7212, -1.2344)
  shell 2 (Mn): Tr N=4.9075  μ_S=(+2.9752, -1.7680, -1.2649)  μ_L=(-0.0096, +0.0066, +0.0040)  μ=(+2.9656, -1.7614, -1.2610)
  shell 3 (Mn): Tr N=4.9075  μ_S=(+2.9752, -1.7680, -1.2649)  μ_L=(-0.0096, +0.0066, +0.0040)  μ=(+2.9656, -1.7614, -1.2610)
  shell 4 (Mn): Tr N=4.8938  μ_S=(+2.9122, -1.7309, -1.2388)  μ_L=(-0.0111, +0.0097, +0.0043)  μ=(+2.9011, -1.7212, -1.2344)
  (the other shells' lines are left out)



Our DFT code, high-frequency dielectric tensor by linear response in HSE06, polymorph S4, and the hybrid's share of exact exchange
  6.523    0.036   -0.177
  0.036    5.842    0.905
 -0.177    0.905    5.909
3 / trace = 3 / 18.274 = 0.164
Our DFT code warned that the k-mesh looks too coarse for this response.

On the structure relaxed in r2SCAN+EpsX+D4, polymorph S4 (30 atoms, P-1, 11.265 Å³ an atom). The gaps are between the points of a coarse k-mesh, and so are upper limits
method and order                E (eV)        gap (eV)  net moment (μB)  moments (μB)
r2SCAN+EpsX+D4, lowest order    -92657.39119  2.851     16.0             Mn +2.60,+2.53,+2.62,+2.62,+2.53,+2.60 Ni +1.72,-1.66,-1.66
r2SCAN+EpsX+D4, parallel spins  -92657.30263  2.861     24.0             Mn +2.59,+2.54,+2.61,+2.61,+2.54,+2.59 Ni +1.72,+1.70,+1.70
HSE06+D4, lowest order          -92562.2072   2.601     16.0             Mn +2.60,+2.54,+2.62,+2.62,+2.54,+2.60 Ni +1.71,-1.65,-1.65

The lowest order's own cell after that relaxation, and its moments over 0.3 μB, polymorph S4
a =   4.9556  -0.0086   0.0169  (Å; length 4.956)
b =   1.4885   8.1115  -0.0185  (Å; length 8.247)
c =   0.7745   1.7455   8.4022  (Å; length 8.616)
element  fractional position   moment (μB)
Mn       0.8952 0.2487 0.7006  +2.60
Mn       0.4396 0.1251 0.5893  +2.53
Mn       0.2341 0.5483 0.0652  +2.62
Mn       0.7664 0.4522 0.9342  +2.62
Mn       0.5609 0.8754 0.4101  +2.53
Mn       0.1053 0.7517 0.2988  +2.60
Ni       0.5002 0.5002 0.4997  +1.72
Ni       0.3259 0.3547 0.8179  -1.66
Ni       0.6746 0.6458 0.1815  -1.66

Starting structure, polymorph F2 (state F2-1), as r²SCAN+rVV10 relaxed it
atoms  volume (Å³ an atom)
60     11.300

Our DFT code, linear response in r²SCAN+U, polymorph F2, in a first state, with U in = Mn 4.0 eV, Ni 4.0 eV, cell repeated 1×1×1
Crystal: 60 atoms, lattice volume = 677.974 Å³
Mn (atom 36 and its equivalents): n₀ = 4.9287, χ₀ = -0.2943 eV⁻¹, χ = -0.1090 eV⁻¹, U = 5.772 eV
Mn (atom 37 and its equivalents): n₀ = 4.9243, χ₀ = -0.2976 eV⁻¹, χ = -0.1100 eV⁻¹, U = 5.727 eV
Mn (atom 38 and its equivalents): n₀ = 4.9341, χ₀ = -0.2933 eV⁻¹, χ = -0.1090 eV⁻¹, U = 5.764 eV
Mn (atom 39 and its equivalents): n₀ = 4.9361, χ₀ = -0.2945 eV⁻¹, χ = -0.1090 eV⁻¹, U = 5.775 eV
Mn (atom 40 and its equivalents): n₀ = 4.9228, χ₀ = -0.3018 eV⁻¹, χ = -0.1106 eV⁻¹, U = 5.729 eV
Mn (atom 41 and its equivalents): n₀ = 4.9314, χ₀ = -0.2954 eV⁻¹, χ = -0.1098 eV⁻¹, U = 5.721 eV
Mn (atom 42 and its equivalents): n₀ = 4.9273, χ₀ = -0.2978 eV⁻¹, χ = -0.1100 eV⁻¹, U = 5.734 eV
Mn (atom 43 and its equivalents): n₀ = 4.9271, χ₀ = -0.3025 eV⁻¹, χ = -0.1108 eV⁻¹, U = 5.718 eV
Mn (atom 44 and its equivalents): n₀ = 4.9358, χ₀ = -0.2930 eV⁻¹, χ = -0.1090 eV⁻¹, U = 5.761 eV
Mn (atom 45 and its equivalents): n₀ = 4.9368, χ₀ = -0.2941 eV⁻¹, χ = -0.1091 eV⁻¹, U = 5.766 eV
Mn (atom 46 and its equivalents): n₀ = 4.9242, χ₀ = -0.3016 eV⁻¹, χ = -0.1108 eV⁻¹, U = 5.713 eV
Mn (atom 47 and its equivalents): n₀ = 4.9287, χ₀ = -0.2978 eV⁻¹, χ = -0.1100 eV⁻¹, U = 5.733 eV
Ni (atom 48 and its equivalents): n₀ = 8.1875, χ₀ = -0.0658 eV⁻¹, χ = -0.0489 eV⁻¹, U = 5.253 eV
Ni (atom 49 and its equivalents): n₀ = 8.2554, χ₀ = -0.0745 eV⁻¹, χ = -0.0539 eV⁻¹, U = 5.126 eV
Ni (atom 50 and its equivalents): n₀ = 8.2501, χ₀ = -0.0742 eV⁻¹, χ = -0.0536 eV⁻¹, U = 5.195 eV
Ni (atom 51 and its equivalents): n₀ = 8.1869, χ₀ = -0.0671 eV⁻¹, χ = -0.0493 eV⁻¹, U = 5.355 eV
Ni (atom 52 and its equivalents): n₀ = 8.2571, χ₀ = -0.0745 eV⁻¹, χ = -0.0539 eV⁻¹, U = 5.122 eV
Ni (atom 53 and its equivalents): n₀ = 8.2572, χ₀ = -0.0743 eV⁻¹, χ = -0.0538 eV⁻¹, U = 5.107 eV

Our DFT code, linear response in r²SCAN+U, polymorph F2, in the lowest state of the search below, with U in = Mn 5.74 eV, Ni 5.19 eV, cell repeated 1×1×1
Crystal: 60 atoms, lattice volume = 677.974 Å³
Mn (atom 36 and its equivalents): n₀ = 4.9055, χ₀ = -0.2622 eV⁻¹, χ = -0.1030 eV⁻¹, U = 5.895 eV
Mn (atom 37 and its equivalents): n₀ = 4.8987, χ₀ = -0.2657 eV⁻¹, χ = -0.1040 eV⁻¹, U = 5.848 eV
Mn (atom 38 and its equivalents): n₀ = 4.9101, χ₀ = -0.2619 eV⁻¹, χ = -0.1031 eV⁻¹, U = 5.884 eV
Mn (atom 39 and its equivalents): n₀ = 4.9126, χ₀ = -0.2622 eV⁻¹, χ = -0.1029 eV⁻¹, U = 5.900 eV
Mn (atom 40 and its equivalents): n₀ = 4.8974, χ₀ = -0.2676 eV⁻¹, χ = -0.1043 eV⁻¹, U = 5.852 eV
Mn (atom 41 and its equivalents): n₀ = 4.9058, χ₀ = -0.2648 eV⁻¹, χ = -0.1040 eV⁻¹, U = 5.842 eV
Mn (atom 42 and its equivalents): n₀ = 4.9023, χ₀ = -0.2661 eV⁻¹, χ = -0.1039 eV⁻¹, U = 5.860 eV
Mn (atom 43 and its equivalents): n₀ = 4.9009, χ₀ = -0.2686 eV⁻¹, χ = -0.1046 eV⁻¹, U = 5.840 eV
Mn (atom 44 and its equivalents): n₀ = 4.9119, χ₀ = -0.2616 eV⁻¹, χ = -0.1030 eV⁻¹, U = 5.884 eV
Mn (atom 45 and its equivalents): n₀ = 4.9132, χ₀ = -0.2620 eV⁻¹, χ = -0.1030 eV⁻¹, U = 5.889 eV
Mn (atom 46 and its equivalents): n₀ = 4.8978, χ₀ = -0.2690 eV⁻¹, χ = -0.1047 eV⁻¹, U = 5.833 eV
Mn (atom 47 and its equivalents): n₀ = 4.9036, χ₀ = -0.2662 eV⁻¹, χ = -0.1040 eV⁻¹, U = 5.858 eV
Ni (atom 48 and its equivalents): n₀ = 8.1677, χ₀ = -0.0567 eV⁻¹, χ = -0.0437 eV⁻¹, U = 5.226 eV
Ni (atom 49 and its equivalents): n₀ = 8.2331, χ₀ = -0.0641 eV⁻¹, χ = -0.0485 eV⁻¹, U = 5.038 eV
Ni (atom 50 and its equivalents): n₀ = 8.2285, χ₀ = -0.0638 eV⁻¹, χ = -0.0481 eV⁻¹, U = 5.101 eV
Ni (atom 51 and its equivalents): n₀ = 8.1673, χ₀ = -0.0580 eV⁻¹, χ = -0.0442 eV⁻¹, U = 5.337 eV
Ni (atom 52 and its equivalents): n₀ = 8.2349, χ₀ = -0.0642 eV⁻¹, χ = -0.0485 eV⁻¹, U = 5.034 eV
Ni (atom 53 and its equivalents): n₀ = 8.2350, χ₀ = -0.0640 eV⁻¹, χ = -0.0484 eV⁻¹, U = 5.015 eV

U by element, polymorph F2. The U used comes from the state before the last search, as the mean over that element's sites, and the last column is how far it moves when recalculated in that search's lowest state
element  U used (eV)  from             change (eV)
Mn       5.74         linear response  0.13
Ni       5.19         linear response  -0.06

Occupation-matrix control in r²SCAN+U, polymorph F2, Mn with 3 electrons: 12 of 12 starts converged, and the lowest 10 end within 1 meV an ion of each other
above lowest (eV an ion)  gap (eV)  moments (μB)
0.0000                    1.12      O |m| 0.05 to 0.20 Mn |m| 2.91 to 3.03 Ni |m| 1.70 to 1.73

Occupation-matrix control in r²SCAN+U, polymorph F2, Ni with 8 electrons: 12 of 12 starts converged (the shell has 10 high-spin fillings), and the lowest 10 are listed
start                               above lowest (eV an ion)  gap (eV)  moments (μB)
↑ z2 xz yz x2-y2 xy, ↓ xz yz xy     0.0000                    1.12      O |m| 0.05 to 0.20 Mn |m| 2.91 to 3.03 Ni |m| 1.70 to 1.73
↑ z2 xz yz x2-y2 xy, ↓ xz x2-y2 xy  0.0000                    1.12      O |m| 0.05 to 0.20 Mn |m| 2.91 to 3.03 Ni |m| 1.70 to 1.73
↑ z2 xz yz x2-y2 xy, ↓ yz x2-y2 xy  0.0000                    1.12      O |m| 0.05 to 0.20 Mn |m| 2.91 to 3.03 Ni |m| 1.70 to 1.73
↑ z2 xz yz x2-y2 xy, ↓ z2 xz xy     0.0000                    1.12      O |m| 0.05 to 0.20 Mn |m| 2.91 to 3.03 Ni |m| 1.70 to 1.73
↑ z2 xz yz x2-y2 xy, ↓ z2 xz yz     0.0000                    1.12      O |m| 0.05 to 0.20 Mn |m| 2.91 to 3.03 Ni |m| 1.70 to 1.73
↑ z2 xz yz x2-y2 xy, ↓ z2 x2-y2 xy  0.0000                    1.12      O |m| 0.05 to 0.20 Mn |m| 2.91 to 3.03 Ni |m| 1.70 to 1.73
↑ z2 xz yz x2-y2 xy, ↓ z2 xz x2-y2  0.0000                    1.12      O |m| 0.05 to 0.20 Mn |m| 2.91 to 3.03 Ni |m| 1.70 to 1.73
↑ z2 xz yz x2-y2 xy, ↓ z2 yz x2-y2  0.0000                    1.12      O |m| 0.05 to 0.20 Mn |m| 2.92 to 3.03 Ni |m| 1.70 to 1.73
↑ z2 xz yz xy, ↓ z2 xz yz xy        0.9496                    1.06      O |m| 0.04 to 0.22 Mn |m| 2.91 to 3.01 Ni |m| 0.00 to 0.03
↑ xz yz x2-y2 xy, ↓ xz yz x2-y2 xy  0.9536                    1.04      O |m| 0.04 to 0.22 Mn |m| 2.92 to 3.03 Ni |m| 0.02 to 0.05

U-ramping in r²SCAN+U, polymorph F2
share of U  E (eV)         gap (eV)
0           -185352.18554  1.214
0.1         -185346.99784  1.244
0.2         -185341.9136   1.268
0.4         -185332.04595  1.291
0.6         -185322.58057  1.274
0.8         -185313.53884  1.214
1           -185304.95998  1.12

The routes to the ground state at that U, polymorph F2. Each is named for its start, which the run is free to leave. The fillings tried have the nominal charge's count of electrons, or one within an electron of it. Where none of them beat the state that the search began with, an element's lowest filling is that state's
route                          E (eV)         gap (eV)  moments (μB)
lowest of all                  -185304.95999  1.119     O |m| 0.05 to 0.20 Mn |m| 2.91 to 3.03 Ni +1.73,+1.71,+1.71,+1.72,+1.70,+1.71
each element's lowest filling  -185304.95999  1.119     O |m| 0.05 to 0.20 Mn |m| 2.91 to 3.03 Ni +1.73,+1.71,+1.71,+1.72,+1.70,+1.71
Our code's search              -185304.95999  1.119     O |m| 0.05 to 0.20 Mn |m| 2.91 to 3.03 Ni +1.73,+1.71,+1.71,+1.72,+1.70,+1.71
U-ramping                      -185304.95998  1.12      O |m| 0.05 to 0.20 Mn |m| 2.91 to 3.03 Ni +1.73,+1.71,+1.71,+1.72,+1.70,+1.71

Unlike fillings after relaxation of the cell and atoms in r²SCAN+U+D4, polymorph F2. The spin orders are calculated on filling 1
state      atoms  volume (Å³ an atom)  space group  E (eV)         gap (eV)  moments (μB)
filling 1  60     11.861               P1           -185311.58409  0.662     O |m| 0.08 to 0.32 Mn |m| 3.14 to 3.24 Ni +1.72,+1.72,+1.72,+1.71,+1.71,+1.72
filling 2  60     11.836               P1           -185305.89133  0.665     O |m| 0.07 to 0.32 Mn |m| 3.10 to 3.26 Ni -0.03,+0.02,+0.02,-0.04,+0.02,+0.03

The same in HSE06+D4, polymorph F2
state      E (eV)         gap (eV)  moments (μB)
filling 1  -185121.93336  2.137     Mn |m| 2.70 to 2.80 Ni +1.70,+1.70,+1.70,+1.69,+1.69,+1.70
filling 2  -185117.74021  1.718     O |m| 0.00 to 0.12 Mn |m| 2.69 to 2.81 Ni -0.01,+0.03,+0.03,-0.02,+0.03,+0.04

The primitive cell to which the supercells and wavevectors below refer, and its spins, polymorph F2
a =   5.0848  -0.0195  -0.0118  (Å; length 5.085)
b =  -0.7115  10.5354  -0.0259  (Å; length 10.559)
c =  -2.3148  -0.7441  13.2959  (Å; length 13.516)
element  fractional position   moment (μB)
Mn       0.8897 0.2297 0.5208  +3.24
Mn       0.4451 0.2329 0.6349  +3.16
Mn       0.2388 0.7594 0.6918  +3.20
Mn       0.7663 0.2382 0.3017  +3.23
Mn       0.5589 0.7621 0.3575  +3.20
Mn       0.1102 0.7746 0.4728  +3.15
Mn       0.9002 0.7232 0.0222  +3.18
Mn       0.4448 0.7282 0.1396  +3.16
Mn       0.2313 0.2566 0.1901  +3.21
Mn       0.7730 0.7384 0.8038  +3.23
Mn       0.5517 0.2641 0.8545  +3.14
Mn       0.0994 0.2697 0.9725  +3.19
Ni       0.5045 0.9991 0.4977  +1.72
Ni       0.3328 0.2365 0.4111  +1.72
Ni       0.6737 0.7593 0.5821  +1.72
Ni       0.5010 0.4973 0.9976  +1.71
Ni       0.3326 0.7298 0.9109  +1.72
Ni       0.6701 0.2648 0.0829  +1.72

Collinear spin orders in r²SCAN+U, polymorph F2: the lowest 14 of 35, each against parallel spins in its own supercell (rows of the matrix on the primitive cell)
supercell    spins               above parallel (meV a primitive cell)  gap (eV)
100/010/001  uuuuuuuuuuuuuddudd  -96.404                                0.84
100/010/001  uuuuuuuuuuuuuduudd  -87.586                                0.75
100/010/001  uuuuuuuuuuuuuduudu  -60.140                                0.73
100/010/001  uduududddddduddduu  277.442                                0.97
100/010/001  dddddduddduuduuduu  370.603                                0.93
100/010/001  ddduuuuuuddddddddd  464.777                                0.85
100/010/001  uuuuuuuuuuuuddddud  483.905                                0.71
100/010/001  dduduuuuuudduddduu  490.550                                0.87
100/010/001  uuuuduududuuuddddu  492.898                                0.88
100/010/001  uduudddduuduuuuuuu  494.727                                0.88
100/010/001  ududuuuududdddudud  494.946                                0.84
100/010/001  duudduuddudduudddu  495.463                                0.97
100/010/001  uduuuudddudduuuddd  501.208                                0.83
100/010/001  dddududdudddddduuu  525.168                                0.79

The order that is called the lowest from here on, polymorph F2
uuuuuuuuuuuuuddudd in 100/010/001

Heisenberg fit, E = −Σ J s·s′ over pairs of unit spins within 7.0 Å, polymorph F2: 35 orders, rms energy 679.662 meV, rms miss of an order that is left out 43.446 meV
pair   distance (Å)  pairs a cell  J (meV)         error (meV)
Mn–Mn  2.90–3.03     18            20.564          0.641
Mn–Mn  5.00–5.20     41            2.969           0.447
Mn–Mn  5.21–5.35     5             -0.549          1.776
Mn–Mn  5.68–5.88     21            0.910           1.264
Mn–Mn  5.89–6.04     21            0.990           1.022
Mn–Mn  6.21–6.36     3             not determined
Mn–Mn  6.45–6.65     26            -0.682          0.552
Mn–Mn  6.68–6.75     5             not determined
Mn–Mn  6.92–6.97     3             not determined
Mn–Ni  2.85–3.05     28            -5.159          0.508
Mn–Ni  3.08–3.13     4             7.417           2.380
Mn–Ni  4.06–4.14     8             36.289          1.281
Mn–Ni  5.04–5.23     16            -1.637          1.225
Mn–Ni  5.26–5.46     7             -3.038          1.650
Mn–Ni  5.48–5.48     1             not determined
Mn–Ni  5.69–5.89     20            4.701           0.602
Mn–Ni  5.89–6.08     16            -0.571          0.870
Mn–Ni  6.41–6.60     22            -0.029          0.790
Mn–Ni  6.61–6.68     10            not determined
Mn–Ni  6.87–6.99     5             not determined
Ni–Ni  2.88–2.95     4             0.272           2.662
Ni–Ni  5.04–5.12     14            1.464           1.447
Ni–Ni  5.77–5.91     3             -0.601          1.661
Ni–Ni  6.02–6.03     1             not determined
Ni–Ni  6.50–6.58     10            not determined

Our DFT code, HSE06, polymorph F2, the lowest order, run in supercell 100/010/001
Crystal: 60 atoms, lattice volume = 711.688 Å³
Magnetization: 32.0000 μB (328.0000 up, 296.0000 down)
Absolute magnetization: 53.1313 μB (∫|ρ↑−ρ↓|, with the PAW one-centre terms)
E sigma→0 (E₀):  -185110.232822 eV

Our DFT code, HSE06, polymorph F2, a rival (uuuuuuuuuuuuuduudd in 100/010/001), run in supercell 100/010/001
Crystal: 60 atoms, lattice volume = 711.688 Å³
Magnetization: 36.0000 μB (330.0000 up, 294.0000 down)
Absolute magnetization: 53.1354 μB (∫|ρ↑−ρ↓|, with the PAW one-centre terms)
E sigma→0 (E₀):  -185110.196884 eV

That rival above the lowest order, polymorph F2. It is the closest among the orders that fit one supercell with the lowest, kept their moments before the hybrid and differ from it in the fitted pairs' alignments. The hybrid's difference is rounded to a hundredth of a meV
functional  meV a primitive cell
r²SCAN+U    8.818
HSE06       35.940



The lowest order after its own relaxation in r²SCAN+U+D4, polymorph F2
state         atoms  volume (Å³ an atom)  space group  E (eV)         gap (eV)  moments (μB)
lowest order  60     11.862               P1           -185311.66838  0.919     O |m| 0.14 to 0.32 Mn |m| 3.11 to 3.24 Ni +1.72,-1.72,-1.72,+1.71,-1.72,-1.72



Our DFT code, the lowest of the runs with spin–orbit coupling, polymorph F2. Fully relativistic potentials give this energy a zero of its own.
  R²SCAN+U gives a shell that isn't half full too little orbital moment, in an f shell by several times, so its orbital and total
  moments here are unreliable
Magnetization: |M| = 31.9987 μB,  M = (+20.3502, -10.9844, +22.1163) μB
E sigma→0 (E₀):  -185133.169003 eV
--- Hubbard shell moments (per corrected site; Tr N in electrons; μ in μ_B) ---
  shell 0 (Mn): Tr N=4.9070  μ_S=(+2.3554, -1.2718, +2.5598)  μ_L=(-0.0084, +0.0063, -0.0082)  μ=(+2.3470, -1.2655, +2.5517)
  shell 1 (Mn): Tr N=4.8937  μ_S=(+2.2892, -1.2361, +2.4880)  μ_L=(-0.0081, +0.0041, -0.0113)  μ=(+2.2810, -1.2320, +2.4767)
  shell 2 (Mn): Tr N=4.9043  μ_S=(+2.3244, -1.2551, +2.5261)  μ_L=(-0.0081, +0.0035, -0.0094)  μ=(+2.3163, -1.2516, +2.5168)
  shell 3 (Mn): Tr N=4.9086  μ_S=(+2.3521, -1.2702, +2.5563)  μ_L=(-0.0080, +0.0039, -0.0087)  μ=(+2.3440, -1.2663, +2.5476)
  shell 4 (Mn): Tr N=4.8936  μ_S=(+2.3219, -1.2543, +2.5241)  μ_L=(-0.0090, +0.0040, -0.0118)  μ=(+2.3129, -1.2504, +2.5123)
  (the other shells' lines are left out)



Our DFT code, high-frequency dielectric tensor by linear response in HSE06, polymorph F2, and the hybrid's share of exact exchange
  6.634   -0.115    0.044
 -0.115    5.056   -0.232
  0.044   -0.232    6.702
3 / trace = 3 / 18.392 = 0.163
Our DFT code warned that the k-mesh looks too coarse for this response.

On the structure relaxed in r2SCAN+EpsX+D4, polymorph F2 (60 atoms, P1, 11.242 Å³ an atom). The gaps are between the points of a coarse k-mesh, and so are upper limits
method and order                E (eV)         gap (eV)  net moment (μB)  moments (μB)
r2SCAN+EpsX+D4, lowest order    -185314.77878  2.9       32.0             Mn |m| 2.53 to 2.64 Ni +1.73,-1.66,-1.66,+1.72,-1.66,-1.66
r2SCAN+EpsX+D4, parallel spins  -185314.59471  2.89      48.0             Mn |m| 2.54 to 2.63 Ni +1.72,+1.70,+1.70,+1.72,+1.70,+1.70
HSE06+D4, lowest order          -185124.14776  2.661     32.0             Mn |m| 2.53 to 2.64 Ni +1.72,-1.65,-1.65,+1.71,-1.65,-1.64

The lowest order's own cell after that relaxation, and its moments over 0.3 μB, polymorph F2
a =   4.9546   0.0051  -0.0109  (Å; length 4.955)
b =  -0.6426  10.5302  -0.0266  (Å; length 10.550)
c =  -2.2576  -0.7568  12.9348  (Å; length 13.152)
element  fractional position   moment (μB)
Mn       0.8893 0.2296 0.5218  +2.64
Mn       0.4443 0.2331 0.6360  +2.57
Mn       0.2375 0.7571 0.6912  +2.62
Mn       0.7657 0.2402 0.3024  +2.61
Mn       0.5595 0.7623 0.3564  +2.56
Mn       0.1096 0.7741 0.4719  +2.59
Mn       0.8979 0.7239 0.0230  +2.60
Mn       0.4411 0.7299 0.1411  +2.53
Mn       0.2332 0.2554 0.1900  +2.62
Mn       0.7704 0.7394 0.8044  +2.62
Mn       0.5558 0.2636 0.8537  +2.53
Mn       0.1013 0.2695 0.9719  +2.60
Ni       0.5042 0.9987 0.4980  +1.73
Ni       0.3313 0.2348 0.4112  -1.66
Ni       0.6739 0.7593 0.5819  -1.66
Ni       0.5003 0.4975 0.9978  +1.72
Ni       0.3296 0.7302 0.9115  -1.66
Ni       0.6721 0.2645 0.0827  -1.66
